# A pull to the peak of the stress for F1-1: Cs6SrCaEuHg2PbCl18

Its self-consistent runs, the preliminary ones and those for corrections included. Energies and band edges depend on the cutoff and k-points, and different programs and functionals share no zero
| Program | Functional | Cutoff (eV) | Cell | Å³/atom | k-points | Energy (eV) | Pressure (GPa) | Largest force (eV/Å) |
| --- | --- | --- | --- | --- | --- | --- | --- | --- |
| Our DFT code | r2scan+rvv10 (spin) | 500 | Cs12Sr2Ca2Pb2Eu2Hg4Cl36 | 31.890 | 3 | −214751.48067 | 0.033 | 0.0617 |
| Our DFT code | r2scan+rvv10 (spin) | 500 | Cs12Sr2Ca2Pb2Eu2Hg4Cl36 | 31.944 | 9 | −214751.52545 | −0.002 | 0.0095 |
| Our DFT code | r2scan+rvv10 (spin) | 500 | Cs12Sr2Ca2Pb2Eu2Hg4Cl36 | 31.944 | 12 | −214751.51297 | −0.001 | 0.0084 |
| Our DFT code | r2scan+rvv10 (spin) | 500 | Cs12Sr2Ca2Pb2Eu2Hg4Cl36 | 32.083 | 13 | −214751.49620 | −0.106 | 0.0005 |
| Our DFT code | r2scan+rvv10 (spin) | 500 | Cs12Sr2Ca2Pb2Eu2Hg4Cl36 | 32.411 | 13 | −214751.47303 | −0.370 | 0.0009 |
| Our DFT code | r2scan+rvv10 (spin) | 500 | Cs12Sr2Ca2Pb2Eu2Hg4Cl36 | 32.398 | 13 | −214751.46481 | −0.395 | 0.0008 |
| Our DFT code | r2scan+rvv10 (spin) | 500 | Cs12Sr2Ca2Pb2Eu2Hg4Cl36 | 32.119 | 13 | −214751.49650 | −0.138 | 0.0017 |
| Our DFT code | r2scan+rvv10 (spin) | 500 | Cs12Sr2Ca2Pb2Eu2Hg4Cl36 | 32.628 | 13 | −214751.15214 | −0.450 | 0.0010 |
| Our DFT code | r2scan+rvv10 (spin) | 500 | Cs12Sr2Ca2Pb2Eu2Hg4Cl36 | 32.687 | 13 | −214751.15287 | −0.503 | 0.0008 |
| Our DFT code | r2scan+rvv10 (spin) | 500 | Cs12Sr2Ca2Pb2Eu2Hg4Cl36 | 33.413 | 13 | −214750.17505 | −0.816 | 0.0010 |
| Our DFT code | r2scan+rvv10 (spin) | 500 | Cs12Sr2Ca2Pb2Eu2Hg4Cl36 | 33.484 | 13 | −214750.17609 | −0.872 | 0.0010 |
| Our DFT code | r2scan+rvv10 (spin) | 500 | Cs12Sr2Ca2Pb2Eu2Hg4Cl36 | 34.250 | 13 | −214748.78204 | −1.066 | 0.0007 |
| Our DFT code | r2scan+rvv10 (spin) | 500 | Cs12Sr2Ca2Pb2Eu2Hg4Cl36 | 34.316 | 13 | −214748.78308 | −1.120 | 0.0010 |
| Our DFT code | r2scan+rvv10 (spin) | 500 | Cs12Sr2Ca2Pb2Eu2Hg4Cl36 | 35.122 | 13 | −214747.14371 | −1.230 | 0.0039 |
| Our DFT code | r2scan+rvv10 (spin) | 500 | Cs12Sr2Ca2Pb2Eu2Hg4Cl36 | 35.152 | 13 | −214747.14485 | −1.260 | 0.0048 |
| Our DFT code | r2scan+rvv10 (spin) | 500 | Cs12Sr2Ca2Pb2Eu2Hg4Cl36 | 35.962 | 13 | −214745.39213 | −1.305 | 0.0044 |
| Our DFT code | r2scan+rvv10 (spin) | 500 | Cs12Sr2Ca2Pb2Eu2Hg4Cl36 | 35.972 | 13 | −214745.39271 | −1.318 | 0.0036 |
| Our DFT code | r2scan+rvv10 (spin) | 500 | Cs12Sr2Ca2Pb2Eu2Hg4Cl36 | 36.769 | 13 | −214743.64460 | −1.327 | 0.0035 |
| Our DFT code | r2scan+rvv10 (spin) | 500 | Cs12Sr2Ca2Pb2Eu2Hg4Cl36 | 36.716 | 13 | −214743.64624 | −1.300 | 0.0079 |
| Our DFT code | r2scan+rvv10 (spin) | 500 | Cs12Sr2Ca2Pb2Eu2Hg4Cl36 | 37.432 | 13 | −214741.96770 | −1.267 | 0.0083 |
| Our DFT code | r2scan+rvv10 (spin) | 500 | Cs12Sr2Ca2Pb2Eu2Hg4Cl36 | 37.392 | 13 | −214741.96849 | −1.248 | 0.0065 |
| Our DFT code | r2scan+rvv10 (spin) | 500 | Cs12Sr2Ca2Pb2Eu2Hg4Cl36 | 35.565 | 13 | −214746.27644 | −1.304 | 0.0093 |
